# Carrier masses: KLuBr4, polymorph S4

The nominal charges in KLuBr4 are K +1, Lu +3 and Br -1.

Band edges (VASP, r²SCAN without spin–orbit coupling; interpolated by BoltzTraP2)
| State | Share that it stands for at 300 K | k-points | Valence top (eV) | Conduction bottom (eV) | Gap (eV) | Fit's miss at held-out points (meV) |
| --- | --- | --- | --- | --- | --- | --- |
| S4 | 1.00 | 52 | −0.764 | 3.904 | 4.668 | 3.0 |

Effective masses at 300 K and a net doping of 10¹⁷ per cm³, in mₑ (BoltzTraP2; the conductivity mass is the harmonic mean of three perpendicular axes; k and [u v w], a lattice direction within 8°, refer to the cell that was run, which may be oblique and unlike the conventional one, and directions in round brackets are Cartesian in its frame; ± is the largest change with a tenth of the k-points left out)
| State | Carriers | Edge's character in the run that relaxed the cell | Edge at k | Valleys there, with spin | Band's width (eV) | Conductivity mass | Lightest | Heaviest | Density-of-states mass |
| --- | --- | --- | --- | --- | --- | --- | --- | --- | --- |
| S4 | holes | Br p 95% | (0, 0, 0) | 2 | 0.14 | 9.86 ± 0.30 | 4.7 along [1 0 0] | 29 along [0 0 1] | 4.4 |
| S4 | electrons | Lu d 80% | (0.5, 0, 0) | 2 | 0.31 | 4.69 ± 0.01 | 1.6 along [1 0 0] | over 30 along (0.00, −0.03, 1.00) | 6.5 |

The undoped crystal, with the gap for atoms at rest widened by 2.36 eV, as the dielectric-dependent hybrid of r²SCAN widens it
| State | T (K) | Gap (eV) | N_c (per cm³) | N_v (per cm³) | Carriers of each kind (per cm³) |
| --- | --- | --- | --- | --- | --- |
| S4 | 300 | 7.03 | 4.1×10²⁰ | 2.3×10²⁰ | 2.7×10⁻³⁹ |
| S4 | 600 | 7.03 | 8.9×10²⁰ | 8.3×10²⁰ | 2.5×10⁻⁹ |
| S4 | 900 | 7.03 | 1.4×10²¹ | 1.7×10²¹ | 32 |

No mobility from the Boltzmann equation
For holes: The holes' conductivity mass is over 3 electron masses, so they would go only about an atomic spacing between collisions, and band transport doesn't describe them.
For electrons: The electrons' conductivity mass is over 3 electron masses, so they would go only about an atomic spacing between collisions, and band transport doesn't describe them.

Wall time and hardware
VASP, r²SCAN, the density and the bands at 52 k-points, with their fit; 48 atoms; 4823 s on 60 CPUs (Intel Xeon)
BoltzTraP2, four fits of the bands with their transport sums; 48 atoms; 23 s on 4 CPUs (AMD EPYC)
BoltzTraP2, one fit with the sums for the Hall factor; 48 atoms; 17 s on 16 CPUs (Intel Xeon)
